# Powder patterns and thermal motion: Mn3Sn2SO9, polymorph S3

DFT here is VASP in r²SCAN+rVV10.

The nominal charges in Mn3Sn2SO9 are Mn +4, Sn +4, S -2 and O -2.

Conventional cell of polymorph S3 at 300 K, from DFT's static cell and the learned potential's expansion by zero-point and thermal motion together
| Space group | a (Å) | b | c | α (°) | β | γ |
| --- | --- | --- | --- | --- | --- | --- |
| P1 | 5.315 | 5.387 | 8.735 | 89.3 | 72.6 | 60.7 |

Its highest X-ray peaks from 2θ = 3.1° to 70°, simulated for a wavelength of 1.5406 Å and lines 0.12° wide, each given by the reflection that adds the most at its top, and how far the learned potential's own cell would shift that
| h k l | d (Å) | 2θ (°) | Peak's height (highest = 100) | Shift in 2θ (°) |
| --- | --- | --- | --- | --- |
| 0 0 1 | 8.225 | 10.75 | 100 | −0.05 |
| 0 1 −1 | 4.349 | 20.40 | 18 | 0.11 |
| 1 1 −2 | 2.792 | 32.04 | 17 | −0.04 |
| 1 0 3 | 2.781 | 32.16 | 18 | 0.01 |
| 1 2 0 | 2.693 | 33.25 | 24 | 0.15 |
| 2 1 1 | 2.657 | 33.70 | 19 | 0.08 |

Mean square displacements in S3 at 300 K, in the learned potential (Å²)
| O | S | Mn | Sn |
| --- | --- | --- | --- |
| 0.0092 | 0.0072 | 0.0088 | 0.0046 |

Limits and warnings
Texture, absorption, anomalous scattering and diffuse scattering are left out.
The neutron pattern is the nuclei's alone, with no magnetic lines.
No separate long-range electric term is added to the phonons, so the splitting of longitudinal from transverse optical modes is missing at Γ and rough near it.
Fluorescence from Mn would raise the background at this wavelength (copper Kα₁).
